# Molecular dynamics: survival, melting and thermal motion: Yb4Pb3Se3N12, polymorph S25

The nominal charges in Yb4Pb3Se3N12 are Yb +3, Pb +4, Se +4 and N -3.

Heating polymorph S25 at 20 K/ps and zero pressure in the learned potential (264 atoms, classical nuclei, and no surface, so a crystal superheats); ± is the standard error over runs, or half the step between readings if larger; sliding layers or chains would also count as lost order and as flow
run   mean order stays under 0.25 (K)  all atoms flow (K)  run ended (K)
1     880                              1920                1920, twice its volume
2     1000                             1920                1920, twice its volume
3     800                              none                2160, twice its volume
mean  893 ± 58                         1920 ± 20
In polymorph S25 the heating's mean leaves out the run that never flowed, so it may be too low, and its ± too small.

A slab of the crystal beside its melt
no result: The copy that was to be the melt kept its order, or froze again.

Fixed temperatures, 50 ps each; ± is from five blocks; the enthalpy is from the crystal at rest; order is 1 at rest, and falls to 0 in a liquid but also where whole layers slide or groups turn; moves are over the last 40 ps, after settling; relaxed is the last frame at 0 K against the start
T set (K)  found (K)  enthalpy (meV/atom)  V (Å³/atom)     mean order  elements' order  atoms beyond 2 Å, 6 Å (%)  relaxed (meV/atom)
300        299        76.6 ± 0.7           25.456 ± 0.222  0.44        0.19 to 0.84     36, 35                     0.6
600        604        150.4 ± 0.9          27.570 ± 0.518  0.31        0.14 to 0.65     36, 36                     0.5
900        894        216.6 ± 1.5          28.785 ± 0.736  0.26        0.11 to 0.58     36, 36                     0.7
1200       1203       292.2 ± 3.6          31.011 ± 0.614  0.23        0.10 to 0.50     36, 36                     2.3
1500       1495       365.7 ± 2.7          31.356 ± 0.874  0.14        0.03 to 0.33     64, 45                     2.1

The runs that lost their order. Lost order needn't be melting: an element whose atoms stay, or that keeps a reflection well above chance (2/√atoms), is still ordered, as when groups turn or layers or chains slide. Its size is the Bragg amplitude per atom, at most 1, over three frames from the last fifth of the run, and only reflections over chance or 0.5 at rest are searched. Indices refer to the smallest cell (a, b, c = 3.86, 4.71, 26.76 Å; α, β, γ = 95°, 91°, 90°), whose axes needn't be the conventional cell's
T (K)  element  atoms  beyond 2 Å  beyond 6 Å  its strongest reflection  at rest  at the end  chance can give
1500   N        144    120         96          1 1 0                     0.51     0.31        0.17
1500   Se       36     12          12          0 1 -3                    0.93     0.88        0.33
1500   Yb       48     24          1           0 2 -1                    1.00     0.88        0.29
1500   Pb       36     12          10          0 1 -3                    0.93     0.89        0.33

Straight lines through the runs set at 300 and 600 K, against the temperatures found
volume expansion (10⁻⁶/K)  262 ± 68
heat capacity (k/atom)     2.81 ± 0.04

In polymorph S25 the volume had not settled at fixed temperature: over the 20 ps in which it was averaged, it drifted by +5.7% at 300 K, +13.2% at 600 K, +17.7% at 900 K, +13.7% at 1200 K and +19.5% at 1500 K. So those runs' volumes and enthalpies aren't equilibrium values, which the ± doesn't cover. The expansion and heat capacity partly measure that drift. There are too few colder, steady runs to fit them without it, so neither is known.

Motion with no defects put in: the thermal factor B at 300 K, which is 8π² times an atom's variance along one direction, among those that kept to one site; and the moves from start to end of 40 ps at 1200 K; D is an upper limit where under two atoms went 6 Å
element  B (Å²)       atoms in B  atoms beyond 2 Å  beyond 6 Å  D (cm²/s)
N        0.81 ± 0.02  48          96 of 144         96          1.43e-3 ± 1.36e-4
Se       0.90 ± 0.02  24          0 of 36           0           not resolved
Yb       0.79 ± 0.01  48          0 of 48           0           not resolved
Pb       1.57 ± 0.12  24          0 of 36           0           not resolved

Configurations for which the potential warned that its answers are less reliable, which the errors here leave out
in                              share (%)
the heating                     100
the runs beside the melt        95
the runs at fixed temperatures  100

Wall time and hardware
Molecular dynamics (heating, beside the melt, fixed temperatures) in the learned potential, 264 atoms, 296667 configurations: 947 s on one NVIDIA H100 shared with up to 1 other run


